# The removal of one atom for F1: SrCoCu3O4

Its self-consistent runs, the preliminary ones and those for corrections included. Energies and band edges depend on the cutoff and k-points, and different programs and functionals share no zero
| Program | Functional | Cutoff (eV) | Cell | Å³/atom | k-points | Energy (eV) | Pressure (GPa) | Largest force (eV/Å) |
| --- | --- | --- | --- | --- | --- | --- | --- | --- |
| VASP | r2scan+rvv10 (spin) | 600 | Sr2Cu6Co2O7 | 14.298 | 10 | −189.73448 | −0.367 | 0.6981 |
| VASP | r2scan+rvv10 (spin) | 600 | Sr2Cu6Co2O7 | 14.298 | 10 | −189.73449 | −0.366 | 0.6970 |
| VASP | r2scan+rvv10 (spin) | 600 | Sr2Cu6Co2O7 | 14.096 | 10 | −189.87054 | 0.096 | 0.0223 |
| VASP | r2scan+rvv10 (spin) | 600 | Sr2Cu6Co2O7 | 14.268 | 10 | −189.61110 | −0.488 | 0.4758 |
| VASP | r2scan+rvv10 (spin) | 600 | Sr2Cu6Co2O7 | 14.268 | 10 | −189.61110 | −0.490 | 0.4768 |
| VASP | r2scan+rvv10 (spin) | 600 | Sr2Cu6Co2O7 | 14.098 | 10 | −189.65865 | 0.060 | 0.0140 |
| VASP | r2scan+rvv10 (spin) | 600 | Sr2Cu6Co2O7 | 14.104 | 10 | −189.87046 | −0.065 | 0.0137 |
| VASP | r2scan+rvv10 (spin) | 600 | Sr2Cu6Co2O7 | 14.089 | 10 | −189.87050 | 0.025 | 0.0178 |
| VASP | r2scan+rvv10 (spin) | 600 | Sr2Cu6Co2O7 | 14.096 | 10 | −189.87054 | 0.071 | 0.0195 |
| VASP | r2scan+rvv10 (spin) | 600 | Sr2Cu6Co2O7 | 14.096 | 31 | −189.87007 | −0.019 | 0.0212 |
| VASP | r2scan+rvv10 (spin) | 600 | Sr2Cu6Co2O8 | 13.497 | 8 | −198.91530 | −0.074 | 0.0081 |
| VASP | r2scan+rvv10 (spin) | 600 | Sr2Cu6Co2O8 | 13.497 | 22 | −198.91588 | 0.004 | 0.0094 |
| VASP | r2scan+rvv10 (spin) | 600 | Sr2Cu6Co2O8 | 13.497 | 10 | −198.91539 | −0.081 | 0.0095 |
| VASP | r2scan+rvv10 (spin) | 600 | Sr2Cu6Co2O8 | 13.497 | 31 | −198.91580 | 0.015 | 0.0087 |
